# A comparison of methods: TlPd2Cl5

The nominal charges in TlPd2Cl5 are Tl +1, Pd +2 and Cl -1.

VASP's OUTCAR for polymorph S5, relaxed in r2SCAN+D3(BJ)
  FREE ENERGIE OF THE ION-ELECTRON SYSTEM (eV)
  ---------------------------------------------------
  free  energy   TOTEN  =      -267.19867121 eV
  energy  without entropy=     -267.19867121  energy(sigma->0) =     -267.19867121
 Edisp (eV)   -1.96273
  in kB      -1.29192    -1.64325    -1.12599    -0.00000     0.00000     0.12238
  external pressure =       -1.35 kB  Pullay stress =        0.00 kB
 VOLUME and BASIS-vectors are now :
 -----------------------------------------------------------------------------
  energy-cutoff  :      600.00
  volume of cell :      407.29
      direct lattice vectors                 reciprocal lattice vectors
    -0.000000000 -5.001748600  0.000000000    -0.057922003 -0.199930080 -0.024517602
    -8.634344029  2.500874300  0.004833184    -0.115844005 -0.000000000 -0.049035205
     3.992960345  0.000000000 -9.433233169    -0.000059354 -0.000000000 -0.106033316
  length of vectors
     5.001748600  8.989232027 10.243516014     0.209590334  0.125794614  0.106033333

VASP's OUTCAR for polymorph S5, relaxed in r2SCAN+D4
  FREE ENERGIE OF THE ION-ELECTRON SYSTEM (eV)
  ---------------------------------------------------
  free  energy   TOTEN  =      -266.97678308 eV
  energy  without entropy=     -266.97678308  energy(sigma->0) =     -266.97678308
  Edisp (eV):   -1.73000
  in kB      -1.37663    -1.62606    -1.50502    -0.00000    -0.00000     0.08735
  external pressure =       -1.50 kB  Pullay stress =        0.00 kB
 VOLUME and BASIS-vectors are now :
 -----------------------------------------------------------------------------
  energy-cutoff  :      600.00
  volume of cell :      410.31
      direct lattice vectors                 reciprocal lattice vectors
     0.000000000 -5.016047251 -0.000000000    -0.057814463 -0.199360163 -0.024500490
    -8.653005564  2.508023626  0.010974148    -0.115628926  0.000000000 -0.049000981
     4.008279473 -0.000000000 -9.458444384    -0.000134158  0.000000000 -0.105782484
  length of vectors
     5.016047251  9.009151360 10.272705315     0.209014978  0.125583218  0.105782569

VASP's OUTCAR for polymorph S5, relaxed in r2SCAN+rVV10
  FREE ENERGIE OF THE ION-ELECTRON SYSTEM (eV)
  ---------------------------------------------------
  free  energy   TOTEN  =      -259.98675928 eV
  energy  without entropy=     -259.98675928  energy(sigma->0) =     -259.98675928
  in kB      -1.35393    -1.73621    -1.13794     0.00000    -0.00000     0.01320
  external pressure =       -1.41 kB  Pullay stress =        0.00 kB
 VOLUME and BASIS-vectors are now :
 -----------------------------------------------------------------------------
  energy-cutoff  :      600.00
  volume of cell :      400.18
      direct lattice vectors                 reciprocal lattice vectors
     0.000000000 -4.999665027 -0.000000000    -0.058314902 -0.200013400 -0.024857334
    -8.564903318  2.499832513 -0.021663816    -0.116629803  0.000000000 -0.049714668
     3.979254195 -0.000000000 -9.335265730     0.000270656  0.000000000 -0.107005309
  length of vectors
     4.999665027  8.922286745 10.147987495     0.209818672  0.126783513  0.107005651

VASP's OUTCAR for polymorph S6, relaxed in r2SCAN+D3(BJ)
  FREE ENERGIE OF THE ION-ELECTRON SYSTEM (eV)
  ---------------------------------------------------
  free  energy   TOTEN  =      -267.20119098 eV
  energy  without entropy=     -267.20119098  energy(sigma->0) =     -267.20119098
 Edisp (eV)   -1.95567
  in kB      -1.58311    -1.63127    -1.47960     0.00000     0.00000    -0.08520
  external pressure =       -1.56 kB  Pullay stress =        0.00 kB
 VOLUME and BASIS-vectors are now :
 -----------------------------------------------------------------------------
  energy-cutoff  :      600.00
  volume of cell :      408.84
      direct lattice vectors                 reciprocal lattice vectors
     0.000000000 -5.063541621  0.000000000     0.000000000 -0.197490230  0.000000000
    -8.172797719  0.000000000 -0.014183391    -0.122317326  0.000000000 -0.022930817
     1.851455740  0.000000000 -9.876015823     0.000175665  0.000000000 -0.101222475
  length of vectors
     5.063541621  8.172810026 10.048063341     0.197490230  0.124448185  0.101222627

VASP's OUTCAR for polymorph S6, relaxed in r2SCAN+D4
  FREE ENERGIE OF THE ION-ELECTRON SYSTEM (eV)
  ---------------------------------------------------
  free  energy   TOTEN  =      -266.97958969 eV
  energy  without entropy=     -266.97958969  energy(sigma->0) =     -266.97958969
  Edisp (eV):   -1.72312
  in kB      -1.48277    -1.34588    -1.27755     0.00000     0.00000    -0.03142
  external pressure =       -1.37 kB  Pullay stress =        0.00 kB
 VOLUME and BASIS-vectors are now :
 -----------------------------------------------------------------------------
  energy-cutoff  :      600.00
  volume of cell :      412.06
      direct lattice vectors                 reciprocal lattice vectors
     0.000000000 -5.085641584  0.000000000     0.000000000 -0.196632024  0.000000000
    -8.189515602  0.000000000 -0.015942409    -0.122062820  0.000000000 -0.022871797
     1.853147991  0.000000000 -9.889929713     0.000196763  0.000000000 -0.101076084
  length of vectors
     5.085641584  8.189531119 10.062050845     0.196632024  0.124187162  0.101076276

VASP's OUTCAR for polymorph S6, relaxed in r2SCAN+rVV10
  FREE ENERGIE OF THE ION-ELECTRON SYSTEM (eV)
  ---------------------------------------------------
  free  energy   TOTEN  =      -259.98749377 eV
  energy  without entropy=     -259.98749377  energy(sigma->0) =     -259.98749377
  in kB      -1.68262    -1.47415    -1.51571    -0.01300    -0.04873    -0.00890
  external pressure =       -1.56 kB  Pullay stress =        0.00 kB
 VOLUME and BASIS-vectors are now :
 -----------------------------------------------------------------------------
  energy-cutoff  :      600.00
  volume of cell :      401.93
      direct lattice vectors                 reciprocal lattice vectors
     5.045060248 -0.001092942 -0.000276547     0.198213659 -0.000128281 -0.000023694
     0.005248382  8.111002871 -0.007853791     0.000025421  0.123266645 -0.023397170
     0.002380252  1.864013365  9.820449714     0.000005602  0.000098577  0.101809618
  length of vectors
     5.045060374  8.111008372  9.995788316     0.198213702  0.125467502  0.101809666

VASP's OUTCAR for polymorph S17, relaxed in r2SCAN+D3(BJ)
  FREE ENERGIE OF THE ION-ELECTRON SYSTEM (eV)
  ---------------------------------------------------
  free  energy   TOTEN  =      -267.22549647 eV
  energy  without entropy=     -267.22549647  energy(sigma->0) =     -267.22549647
 Edisp (eV)   -2.00417
  in kB      -1.71297    -1.74216    -1.64239     0.00000     0.00000     0.06678
  external pressure =       -1.70 kB  Pullay stress =        0.00 kB
 VOLUME and BASIS-vectors are now :
 -----------------------------------------------------------------------------
  energy-cutoff  :      600.00
  volume of cell :      397.25
      direct lattice vectors                 reciprocal lattice vectors
     5.497494898 -0.000000000 -0.000433080     0.181903487 -0.000000000  0.031151551
     0.000000000  8.175375578  0.000000000     0.000000000  0.122318539  0.000000000
    -1.513680277  0.000000000  8.838844664     0.000008913 -0.000000000  0.113138485
  length of vectors
     5.497494915  8.175375578  8.967519332     0.184551613  0.122318539  0.113138485

VASP's OUTCAR for polymorph S17, relaxed in r2SCAN+D4
  FREE ENERGIE OF THE ION-ELECTRON SYSTEM (eV)
  ---------------------------------------------------
  free  energy   TOTEN  =      -266.99614335 eV
  energy  without entropy=     -266.99614335  energy(sigma->0) =     -266.99614335
  Edisp (eV):   -1.75806
  in kB      -1.57585    -1.59654    -1.59204     0.00000     0.00000     0.08008
  external pressure =       -1.59 kB  Pullay stress =        0.00 kB
 VOLUME and BASIS-vectors are now :
 -----------------------------------------------------------------------------
  energy-cutoff  :      600.00
  volume of cell :      402.24
      direct lattice vectors                 reciprocal lattice vectors
     5.489444525  0.000000000  0.021458648     0.182049353 -0.000000000  0.030299139
     0.000000000  8.255078415  0.000000000     0.000000000  0.121137553 -0.000000000
    -1.476374173  0.000000000  8.870646973    -0.000440389  0.000000000  0.112658054
  length of vectors
     5.489486467  8.255078415  8.992666924     0.184553528  0.121137553  0.112658914

VASP's OUTCAR for polymorph S17, relaxed in r2SCAN+rVV10
  FREE ENERGIE OF THE ION-ELECTRON SYSTEM (eV)
  ---------------------------------------------------
  free  energy   TOTEN  =      -260.04007356 eV
  energy  without entropy=     -260.04007356  energy(sigma->0) =     -260.04007356
  in kB      -2.74022    -2.96538    -2.74042     0.00000     0.00000     0.16199
  external pressure =       -2.82 kB  Pullay stress =        0.00 kB
 VOLUME and BASIS-vectors are now :
 -----------------------------------------------------------------------------
  energy-cutoff  :      600.00
  volume of cell :      393.62
      direct lattice vectors                 reciprocal lattice vectors
     5.491994437 -0.000000000 -0.102569343     0.182603394  0.000000000  0.027852635
    -0.000000000  8.138812000  0.000000000     0.000000000  0.122868055  0.000000000
    -1.347062589 -0.000000000  8.831415865     0.002120782  0.000000000  0.113555611
  length of vectors
     5.492952154  8.138812000  8.933559414     0.184715373  0.122868055  0.113575414

VASP's OUTCAR for polymorph S1, relaxed in r2SCAN+D3(BJ)
  FREE ENERGIE OF THE ION-ELECTRON SYSTEM (eV)
  ---------------------------------------------------
  free  energy   TOTEN  =      -267.38467261 eV
  energy  without entropy=     -267.38467261  energy(sigma->0) =     -267.38467261
 Edisp (eV)   -2.06500
  in kB      -1.73181    -1.75376    -1.70636     0.00158     0.04549     0.07574
  external pressure =       -1.73 kB  Pullay stress =        0.00 kB
 VOLUME and BASIS-vectors are now :
 -----------------------------------------------------------------------------
  energy-cutoff  :      600.00
  volume of cell :      385.40
      direct lattice vectors                 reciprocal lattice vectors
     6.465863598 -0.013411241 -0.003995844     0.154703941  0.015761255  0.020821862
    -0.691540158  6.794897139 -0.005384566     0.000336368  0.147243197  0.050100433
    -0.877265962 -2.984454810  8.777084955     0.000070637  0.000097506  0.113973258
  length of vectors
     6.465878741  6.829998822  9.312023754     0.156892563  0.155533680  0.113973322

VASP's OUTCAR for polymorph S1, relaxed in r2SCAN+D4
  FREE ENERGIE OF THE ION-ELECTRON SYSTEM (eV)
  ---------------------------------------------------
  free  energy   TOTEN  =      -267.15017876 eV
  energy  without entropy=     -267.15017876  energy(sigma->0) =     -267.15017876
  Edisp (eV):   -1.81879
  in kB      -1.25627    -1.26630    -1.24270    -0.02078     0.01225     0.04967
  external pressure =       -1.26 kB  Pullay stress =        0.00 kB
 VOLUME and BASIS-vectors are now :
 -----------------------------------------------------------------------------
  energy-cutoff  :      600.00
  volume of cell :      388.30
      direct lattice vectors                 reciprocal lattice vectors
     6.480456110 -0.022256212 -0.006221902     0.154384943  0.015962542  0.020826528
    -0.702361989  6.809807059 -0.012854606     0.000552954  0.146998655  0.050107095
    -0.878193688 -2.999334855  8.808808173     0.000109853  0.000225788  0.113610567
  length of vectors
     6.480497315  6.845944039  9.346782075     0.156599035  0.155304963  0.113610844

VASP's OUTCAR for polymorph S1, relaxed in r2SCAN+rVV10
  FREE ENERGIE OF THE ION-ELECTRON SYSTEM (eV)
  ---------------------------------------------------
  free  energy   TOTEN  =      -260.22427047 eV
  energy  without entropy=     -260.22427047  energy(sigma->0) =     -260.22427047
  in kB      -2.02071    -1.60631    -1.88180     0.13078     0.19925    -0.02413
  external pressure =       -1.84 kB  Pullay stress =        0.00 kB
 VOLUME and BASIS-vectors are now :
 -----------------------------------------------------------------------------
  energy-cutoff  :      600.00
  volume of cell :      380.07
      direct lattice vectors                 reciprocal lattice vectors
     6.435690816  0.036616416 -0.017956103     0.155347601  0.016318515  0.020419577
    -0.712703605  6.757788813  0.021534126    -0.000699319  0.147742295  0.050634145
    -0.832568603 -2.995024580  8.727501527     0.000321340 -0.000330963  0.114497407
  length of vectors
     6.435820030  6.795301302  9.264589878     0.157531363  0.156179677  0.114498336

VASP's OUTCAR for polymorph S12, relaxed in r2SCAN+D3(BJ)
  FREE ENERGIE OF THE ION-ELECTRON SYSTEM (eV)
  ---------------------------------------------------
  free  energy   TOTEN  =      -267.22779509 eV
  energy  without entropy=     -267.22779509  energy(sigma->0) =     -267.22779509
 Edisp (eV)   -2.03135
  in kB      -1.48527    -1.63344    -1.80166     0.00000     0.00000    -0.13080
  external pressure =       -1.64 kB  Pullay stress =        0.00 kB
 VOLUME and BASIS-vectors are now :
 -----------------------------------------------------------------------------
  energy-cutoff  :      600.00
  volume of cell :      411.08
      direct lattice vectors                 reciprocal lattice vectors
    -4.902722144  0.000000000  0.034952584    -0.204183427 -0.000000000 -0.030172593
     1.185779406 -0.000000000 -8.024385013    -0.000889381 -0.000000000 -0.124751568
     0.000000000-10.460088597  0.000000000     0.000000000 -0.095601485  0.000000000
  length of vectors
     4.902846735  8.111524372 10.460088597     0.206400720  0.124754738  0.095601485

VASP's OUTCAR for polymorph S12, relaxed in r2SCAN+D4
  FREE ENERGIE OF THE ION-ELECTRON SYSTEM (eV)
  ---------------------------------------------------
  free  energy   TOTEN  =      -266.97112629 eV
  energy  without entropy=     -266.97112629  energy(sigma->0) =     -266.97112629
  Edisp (eV):   -1.76617
  in kB      -1.37236    -1.32696    -1.57540     0.00000     0.00000    -0.04498
  external pressure =       -1.42 kB  Pullay stress =        0.00 kB
 VOLUME and BASIS-vectors are now :
 -----------------------------------------------------------------------------
  energy-cutoff  :      600.00
  volume of cell :      401.73
      direct lattice vectors                 reciprocal lattice vectors
    -4.776078164 -0.000000000 -0.026379619    -0.209226023 -0.000000000 -0.027299881
     1.053398175  0.000000000 -8.073233252     0.000683655  0.000000000 -0.123776907
     0.000000000-10.411252439  0.000000000     0.000000000 -0.096049923  0.000000000
  length of vectors
     4.776151015  8.141667081 10.411252439     0.210999555  0.123778795  0.096049923

VASP's OUTCAR for polymorph S12, relaxed in r2SCAN+rVV10
  FREE ENERGIE OF THE ION-ELECTRON SYSTEM (eV)
  ---------------------------------------------------
  free  energy   TOTEN  =      -260.00217691 eV
  energy  without entropy=     -260.00217691  energy(sigma->0) =     -260.00217691
  in kB      -1.39909    -1.43597    -1.86407     0.00000     0.00000    -0.04888
  external pressure =       -1.57 kB  Pullay stress =        0.00 kB
 VOLUME and BASIS-vectors are now :
 -----------------------------------------------------------------------------
  energy-cutoff  :      600.00
  volume of cell :      392.38
      direct lattice vectors                 reciprocal lattice vectors
    -4.745959107 -0.000000000  0.035996215    -0.210911594 -0.000000000 -0.027163951
     1.030282917  0.000000000 -7.999521597    -0.000949059 -0.000000000 -0.125129708
     0.000000000-10.345177388  0.000000000     0.000000000 -0.096663398  0.000000000
  length of vectors
     4.746095613  8.065595370 10.345177388     0.212653664  0.125133307  0.096663398

VASP's OUTCAR for polymorph S7, relaxed in r2SCAN+D3(BJ)
  FREE ENERGIE OF THE ION-ELECTRON SYSTEM (eV)
  ---------------------------------------------------
  free  energy   TOTEN  =      -534.60068871 eV
  energy  without entropy=     -534.60068871  energy(sigma->0) =     -534.60068871
 Edisp (eV)   -3.93839
  in kB      -1.83677    -1.83182    -1.88134     0.00000     0.00000    -0.02578
  external pressure =       -1.85 kB  Pullay stress =        0.00 kB
 VOLUME and BASIS-vectors are now :
 -----------------------------------------------------------------------------
  energy-cutoff  :      600.00
  volume of cell :      809.75
      direct lattice vectors                 reciprocal lattice vectors
    -4.753523630 -0.000000000 -0.001133509    -0.210355857  0.000000000 -0.060399780
     2.145516643  0.000000000 -7.472245633     0.000031910  0.000000000 -0.133819415
    -0.000000000-22.795695946 -0.000000000     0.000000000 -0.043867930  0.000000000
  length of vectors
     4.753523765  7.774168539 22.795695946     0.218855477  0.133819418  0.043867930

VASP's OUTCAR for polymorph S7, relaxed in r2SCAN+D4
  FREE ENERGIE OF THE ION-ELECTRON SYSTEM (eV)
  ---------------------------------------------------
  free  energy   TOTEN  =      -534.12446903 eV
  energy  without entropy=     -534.12446903  energy(sigma->0) =     -534.12446903
  Edisp (eV):   -3.42484
  in kB      -2.10534    -2.11306    -2.11061     0.00000     0.00000    -0.01374
  external pressure =       -2.11 kB  Pullay stress =        0.00 kB
 VOLUME and BASIS-vectors are now :
 -----------------------------------------------------------------------------
  energy-cutoff  :      600.00
  volume of cell :      825.25
      direct lattice vectors                 reciprocal lattice vectors
    -4.813130073 -0.000000000 -0.013606861    -0.207596295  0.000000000 -0.059678028
     2.152674024  0.000000000 -7.488302908     0.000377220 -0.000000000 -0.133433167
    -0.000000000-22.878091314  0.000000000     0.000000000 -0.043709940  0.000000000
  length of vectors
     4.813149307  7.791577882 22.878091314     0.216003909  0.133433700  0.043709940

VASP's OUTCAR for polymorph S7, relaxed in r2SCAN+rVV10
  FREE ENERGIE OF THE ION-ELECTRON SYSTEM (eV)
  ---------------------------------------------------
  free  energy   TOTEN  =      -520.18054526 eV
  energy  without entropy=     -520.18054526  energy(sigma->0) =     -520.18054526
  in kB      -1.92723    -2.07175    -2.12184     0.00000     0.00000     0.01159
  external pressure =       -2.04 kB  Pullay stress =        0.00 kB
 VOLUME and BASIS-vectors are now :
 -----------------------------------------------------------------------------
  energy-cutoff  :      600.00
  volume of cell :      798.28
      direct lattice vectors                 reciprocal lattice vectors
    -4.707924026  0.000000000 -0.015678141    -0.212203878 -0.000000000 -0.061248512
     2.151562147 -0.000000000 -7.454382416     0.000446310  0.000000000 -0.134020457
     0.000000000-22.724621170  0.000000000    -0.000000000 -0.044005134  0.000000000
  length of vectors
     4.707950132  7.758674943 22.724621170     0.220866173  0.134021200  0.044005134

VASP's OUTCAR for polymorph S8, relaxed in r2SCAN+D3(BJ)
  FREE ENERGIE OF THE ION-ELECTRON SYSTEM (eV)
  ---------------------------------------------------
  free  energy   TOTEN  =      -267.28934669 eV
  energy  without entropy=     -267.28934669  energy(sigma->0) =     -267.28934669
 Edisp (eV)   -1.97019
  in kB      -1.86404    -1.67142    -1.66841     0.00000     0.00000    -0.05978
  external pressure =       -1.73 kB  Pullay stress =        0.00 kB
 VOLUME and BASIS-vectors are now :
 -----------------------------------------------------------------------------
  energy-cutoff  :      600.00
  volume of cell :      404.73
      direct lattice vectors                 reciprocal lattice vectors
    -4.791059726  0.000000000 -0.004820195    -0.208660338  0.000000000 -0.061378989
     2.182674594  0.000000000 -7.420089948     0.000135549  0.000000000 -0.134729383
     0.000000000-11.381432311  0.000000000     0.000000000 -0.087862404  0.000000000
  length of vectors
     4.791062151  7.734455586 11.381432311     0.217500614  0.134729451  0.087862404

VASP's OUTCAR for polymorph S8, relaxed in r2SCAN+D4
  FREE ENERGIE OF THE ION-ELECTRON SYSTEM (eV)
  ---------------------------------------------------
  free  energy   TOTEN  =      -267.05082035 eV
  energy  without entropy=     -267.05082035  energy(sigma->0) =     -267.05082035
  Edisp (eV):   -1.71301
  in kB      -2.38080    -2.40762    -2.38318     0.00000     0.00000    -0.00070
  external pressure =       -2.39 kB  Pullay stress =        0.00 kB
 VOLUME and BASIS-vectors are now :
 -----------------------------------------------------------------------------
  energy-cutoff  :      600.00
  volume of cell :      412.75
      direct lattice vectors                 reciprocal lattice vectors
    -4.848169784 -0.000000000 -0.010822561    -0.206127321 -0.000000000 -0.060960574
     2.199451660  0.000000000 -7.437053997     0.000299961  0.000000000 -0.134373134
     0.000000000-11.439938859  0.000000000     0.000000000 -0.087413055  0.000000000
  length of vectors
     4.848181864  7.755472890 11.439938859     0.214952702  0.134373468  0.087413055

VASP's OUTCAR for polymorph S8, relaxed in r2SCAN+rVV10
  FREE ENERGIE OF THE ION-ELECTRON SYSTEM (eV)
  ---------------------------------------------------
  free  energy   TOTEN  =      -260.08063311 eV
  energy  without entropy=     -260.08063311  energy(sigma->0) =     -260.08063311
  in kB      -2.18844    -2.05562    -1.99274     0.00000     0.00000     0.07521
  external pressure =       -2.08 kB  Pullay stress =        0.00 kB
 VOLUME and BASIS-vectors are now :
 -----------------------------------------------------------------------------
  energy-cutoff  :      600.00
  volume of cell :      398.61
      direct lattice vectors                 reciprocal lattice vectors
    -4.761512167  0.000000000 -0.018142970    -0.209778924 -0.000000000 -0.062564137
     2.204861384 -0.000000000 -7.392948585     0.000514817  0.000000000 -0.135110489
     0.000000000-11.310733278  0.000000000    -0.000000000 -0.088411598  0.000000000
  length of vectors
     4.761546732  7.714732821 11.310733278     0.218909727  0.135111470  0.088411598

VASP's OUTCAR for polymorph S4, relaxed in r2SCAN+D3(BJ)
  FREE ENERGIE OF THE ION-ELECTRON SYSTEM (eV)
  ---------------------------------------------------
  free  energy   TOTEN  =      -267.33091842 eV
  energy  without entropy=     -267.33091842  energy(sigma->0) =     -267.33091842
 Edisp (eV)   -2.05832
  in kB      -1.58666    -1.50057    -1.67940    -0.18383    -0.09908    -0.02906
  external pressure =       -1.59 kB  Pullay stress =        0.00 kB
 VOLUME and BASIS-vectors are now :
 -----------------------------------------------------------------------------
  energy-cutoff  :      600.00
  volume of cell :      385.44
      direct lattice vectors                 reciprocal lattice vectors
     6.563013595 -0.009426654 -0.007682442     0.152455674  0.044101792  0.019906500
    -1.818468363  6.291715294 -0.012061188     0.000276670  0.159097991  0.041136062
    -0.521461094 -2.415114311  9.344212594     0.000125700  0.000241617  0.107087576
  length of vectors
     6.563024861  6.549248354  9.665350889     0.159949896  0.164330225  0.107087923

VASP's OUTCAR for polymorph S4, relaxed in r2SCAN+D4
  FREE ENERGIE OF THE ION-ELECTRON SYSTEM (eV)
  ---------------------------------------------------
  free  energy   TOTEN  =      -267.08935683 eV
  energy  without entropy=     -267.08935683  energy(sigma->0) =     -267.08935683
  Edisp (eV):   -1.79851
  in kB      -3.07220    -3.02155    -3.21554    -0.09989     0.05719    -0.08886
  external pressure =       -3.10 kB  Pullay stress =        0.00 kB
 VOLUME and BASIS-vectors are now :
 -----------------------------------------------------------------------------
  energy-cutoff  :      600.00
  volume of cell :      391.84
      direct lattice vectors                 reciprocal lattice vectors
     6.617456978 -0.019745624 -0.034253964     0.151354255  0.044362908  0.020561064
    -1.843443379  6.303601990 -0.030791841     0.000689431  0.159043841  0.041509272
    -0.559791413 -2.456193613  9.420266476     0.000552608  0.000681176  0.106364554
  length of vectors
     6.617575090  6.567695919  9.751290888     0.159056391  0.164372864  0.106368171

VASP's OUTCAR for polymorph S4, relaxed in r2SCAN+rVV10
  FREE ENERGIE OF THE ION-ELECTRON SYSTEM (eV)
  ---------------------------------------------------
  free  energy   TOTEN  =      -260.17049772 eV
  energy  without entropy=     -260.17049772  energy(sigma->0) =     -260.17049772
  in kB      -1.72097    -1.90469    -1.95236    -0.05372     0.02390    -0.08184
  external pressure =       -1.86 kB  Pullay stress =        0.00 kB
 VOLUME and BASIS-vectors are now :
 -----------------------------------------------------------------------------
  energy-cutoff  :      600.00
  volume of cell :      379.82
      direct lattice vectors                 reciprocal lattice vectors
     6.538118257  0.107274254  0.037609361     0.151959859  0.045280571  0.042835988
    -1.890468240  6.229288432  0.121616194    -0.002745833  0.159247338  0.023117736
    -2.193363808 -1.378973107  9.238585541    -0.000582467 -0.002280655  0.107762976
  length of vectors
     6.539106404  6.510967289  9.594992153     0.164246920  0.160940001  0.107788681

VASP's OUTCAR for polymorph S10, relaxed in r2SCAN+D3(BJ)
  FREE ENERGIE OF THE ION-ELECTRON SYSTEM (eV)
  ---------------------------------------------------
  free  energy   TOTEN  =      -267.31214354 eV
  energy  without entropy=     -267.31214354  energy(sigma->0) =     -267.31214354
 Edisp (eV)   -1.99359
  in kB      -2.25009    -2.24432    -2.23466    -0.02341     0.01718    -0.02539
  external pressure =       -2.24 kB  Pullay stress =        0.00 kB
 VOLUME and BASIS-vectors are now :
 -----------------------------------------------------------------------------
  energy-cutoff  :      600.00
  volume of cell :      398.28
      direct lattice vectors                 reciprocal lattice vectors
     7.753709562  0.016507048 -0.010458726     0.128902907  0.068601463  0.058144101
    -3.646124566  6.854873969 -0.004442795    -0.000245406  0.145782281  0.048154198
    -2.060272255 -2.477889686  7.491077004     0.000179823  0.000182239  0.133601891
  length of vectors
     7.753734187  7.764247627  8.154808014     0.157171425  0.153529673  0.133602136

VASP's OUTCAR for polymorph S10, relaxed in r2SCAN+D4
  FREE ENERGIE OF THE ION-ELECTRON SYSTEM (eV)
  ---------------------------------------------------
  free  energy   TOTEN  =      -267.06283300 eV
  energy  without entropy=     -267.06283300  energy(sigma->0) =     -267.06283300
  Edisp (eV):   -1.74054
  in kB      -2.03305    -2.00887    -1.99327    -0.07689     0.03967    -0.00069
  external pressure =       -2.01 kB  Pullay stress =        0.00 kB
 VOLUME and BASIS-vectors are now :
 -----------------------------------------------------------------------------
  energy-cutoff  :      600.00
  volume of cell :      404.66
      direct lattice vectors                 reciprocal lattice vectors
     7.805572731  0.035958504 -0.015125244     0.127913109  0.067984673  0.058161018
    -3.653388762  6.887002395 -0.015376196    -0.000574458  0.145004096  0.048274241
    -2.084655527 -2.512231682  7.521326734     0.000256056  0.000433154  0.133170916
  length of vectors
     7.805670211  7.796043091  8.199234875     0.156097352  0.152829710  0.133171867

VASP's OUTCAR for polymorph S10, relaxed in r2SCAN+rVV10
  FREE ENERGIE OF THE ION-ELECTRON SYSTEM (eV)
  ---------------------------------------------------
  free  energy   TOTEN  =      -260.12929100 eV
  energy  without entropy=     -260.12929100  energy(sigma->0) =     -260.12929100
  in kB      -1.79523    -1.85739    -1.84975    -0.01423    -0.03022     0.01965
  external pressure =       -1.83 kB  Pullay stress =        0.00 kB
 VOLUME and BASIS-vectors are now :
 -----------------------------------------------------------------------------
  energy-cutoff  :      600.00
  volume of cell :      391.05
      direct lattice vectors                 reciprocal lattice vectors
     7.694746760 -0.022612717 -0.025088876     0.130348947  0.069263966  0.057232199
    -3.613014003  6.823327185 -0.028972057     0.000586207  0.147067041  0.047237281
    -2.012022889 -2.394728289  7.480639413     0.000439440  0.000801882  0.134053307
  length of vectors
     7.694820887  7.720913381  8.108201139     0.158315728  0.154468180  0.134056426

VASP's OUTCAR for polymorph S9, relaxed in r2SCAN+D3(BJ)
  FREE ENERGIE OF THE ION-ELECTRON SYSTEM (eV)
  ---------------------------------------------------
  free  energy   TOTEN  =      -534.53776559 eV
  energy  without entropy=     -534.53776559  energy(sigma->0) =     -534.53776559
 Edisp (eV)   -3.95688
  in kB      -1.83106    -1.89614    -1.85012     0.01032     0.03433    -0.00732
  external pressure =       -1.86 kB  Pullay stress =        0.00 kB
 VOLUME and BASIS-vectors are now :
 -----------------------------------------------------------------------------
  energy-cutoff  :      600.00
  volume of cell :      806.51
      direct lattice vectors                 reciprocal lattice vectors
     4.651708324  0.004954141 -0.001841841     0.215034925 -0.061712689 -0.014108079
     2.153765158  7.505992796 -0.005689740    -0.000144004  0.133264227 -0.005241254
     1.777182546  0.910614678 23.104480511     0.000017107  0.000027898  0.043279233
  length of vectors
     4.651711326  7.808883696 23.190614839     0.224159570  0.133367334  0.043279245

VASP's OUTCAR for polymorph S9, relaxed in r2SCAN+D4
  FREE ENERGIE OF THE ION-ELECTRON SYSTEM (eV)
  ---------------------------------------------------
  free  energy   TOTEN  =      -534.05401800 eV
  energy  without entropy=     -534.05401800  energy(sigma->0) =     -534.05401800
  Edisp (eV):   -3.45067
  in kB      -1.58223    -1.66030    -1.52564    -0.04164     0.02498     0.00099
  external pressure =       -1.59 kB  Pullay stress =        0.00 kB
 VOLUME and BASIS-vectors are now :
 -----------------------------------------------------------------------------
  energy-cutoff  :      600.00
  volume of cell :      818.94
      direct lattice vectors                 reciprocal lattice vectors
     4.695434780  0.017168032 -0.006321379     0.213181907 -0.062295004 -0.013880525
     2.193801706  7.510879070 -0.015230567    -0.000494131  0.133274236 -0.005078776
     1.774057973  0.892280421 23.242092685     0.000057657  0.000070392  0.043018282
  length of vectors
     4.695470421  7.824723785 23.326772568     0.222530586  0.133371887  0.043018378

VASP's OUTCAR for polymorph S9, relaxed in r2SCAN+rVV10
  FREE ENERGIE OF THE ION-ELECTRON SYSTEM (eV)
  ---------------------------------------------------
  free  energy   TOTEN  =      -520.12395547 eV
  energy  without entropy=     -520.12395547  energy(sigma->0) =     -520.12395547
  in kB      -2.38220    -2.68117    -2.48760     0.00581    -0.03464    -0.06631
  external pressure =       -2.52 kB  Pullay stress =        0.00 kB
 VOLUME and BASIS-vectors are now :
 -----------------------------------------------------------------------------
  energy-cutoff  :      600.00
  volume of cell :      796.55
      direct lattice vectors                 reciprocal lattice vectors
     4.612608096 -0.016970673  0.000584727     0.216569720 -0.062285491 -0.014146950
     2.155276087  7.494890488 -0.003915785     0.000491051  0.133280189 -0.005421813
     1.770900383  0.929777870 23.016390645    -0.000005418  0.000024257  0.043446736
  length of vectors
     4.612639352  7.798628968 23.103134276     0.225792078  0.133391326  0.043446743

VASP's OUTCAR for Tl2PdCl4, relaxed in r2SCAN+D3(BJ)
  FREE ENERGIE OF THE ION-ELECTRON SYSTEM (eV)
  ---------------------------------------------------
  free  energy   TOTEN  =      -159.59332292 eV
  energy  without entropy=     -159.59332292  energy(sigma->0) =     -159.59332292
 Edisp (eV)   -0.76257
  in kB      -1.93684    -1.93684    -2.36944     0.00000     0.00000     0.00000
  external pressure =       -2.08 kB  Pullay stress =        0.00 kB
 VOLUME and BASIS-vectors are now :
 -----------------------------------------------------------------------------
  energy-cutoff  :      600.00
  volume of cell :      213.81
      direct lattice vectors                 reciprocal lattice vectors
     0.000000000  0.000000000  4.220897854     0.000000000  0.000000000  0.236916418
     7.117314070  0.000000000  0.000000000     0.140502441  0.000000000  0.000000000
     0.000000000  7.117314070  0.000000000     0.000000000  0.140502441  0.000000000
  length of vectors
     4.220897854  7.117314070  7.117314070     0.236916418  0.140502441  0.140502441

VASP's OUTCAR for Tl2PdCl4, relaxed in r2SCAN+D4
  FREE ENERGIE OF THE ION-ELECTRON SYSTEM (eV)
  ---------------------------------------------------
  free  energy   TOTEN  =      -159.54725994 eV
  energy  without entropy=     -159.54725994  energy(sigma->0) =     -159.54725994
  Edisp (eV):   -0.71853
  in kB      -1.41778    -1.41778    -1.40448     0.00000    -0.00000    -0.00000
  external pressure =       -1.41 kB  Pullay stress =        0.00 kB
 VOLUME and BASIS-vectors are now :
 -----------------------------------------------------------------------------
  energy-cutoff  :      600.00
  volume of cell :      219.25
      direct lattice vectors                 reciprocal lattice vectors
     0.000000000  0.000000000  4.272899441     0.000000000  0.000000000  0.234033123
     7.163156597  0.000000000  0.000000000     0.139603258  0.000000000  0.000000000
     0.000000000  7.163156597  0.000000000     0.000000000  0.139603258  0.000000000
  length of vectors
     4.272899441  7.163156597  7.163156597     0.234033123  0.139603258  0.139603258

VASP's OUTCAR for Tl2PdCl4, relaxed in r2SCAN+rVV10
  FREE ENERGIE OF THE ION-ELECTRON SYSTEM (eV)
  ---------------------------------------------------
  free  energy   TOTEN  =      -156.30020865 eV
  energy  without entropy=     -156.30020865  energy(sigma->0) =     -156.30020865
  in kB      -1.14671    -1.14671    -1.14825     0.00000     0.00000     0.00000
  external pressure =       -1.15 kB  Pullay stress =        0.00 kB
 VOLUME and BASIS-vectors are now :
 -----------------------------------------------------------------------------
  energy-cutoff  :      600.00
  volume of cell :      207.56
      direct lattice vectors                 reciprocal lattice vectors
     0.000000000  0.000000000  4.145445756     0.000000000  0.000000000  0.241228582
     7.075967219  0.000000000  0.000000000     0.141323436  0.000000000  0.000000000
     0.000000000  7.075967219  0.000000000     0.000000000  0.141323436  0.000000000
  length of vectors
     4.145445756  7.075967219  7.075967219     0.241228582  0.141323436  0.141323436

VASP's OUTCAR for PdCl2, relaxed in r2SCAN+D3(BJ)
  FREE ENERGIE OF THE ION-ELECTRON SYSTEM (eV)
  ---------------------------------------------------
  free  energy   TOTEN  =       -71.88372854 eV
  energy  without entropy=      -71.88372854  energy(sigma->0) =      -71.88372854
 Edisp (eV)   -0.79053
  in kB      -3.04306    -2.75918    -2.71361     0.00000     0.00000    -0.09322
  external pressure =       -2.84 kB  Pullay stress =        0.00 kB
 VOLUME and BASIS-vectors are now :
 -----------------------------------------------------------------------------
  energy-cutoff  :      600.00
  volume of cell :      131.29
      direct lattice vectors                 reciprocal lattice vectors
     0.000000000 -3.874682386  0.000000000     0.000000000 -0.258085670  0.000000000
    -5.515671746  0.000000000 -0.011770066    -0.181177865  0.000000000 -0.057974982
     1.964429863  0.000000000 -6.139048159     0.000347363  0.000000000 -0.162780549
  length of vectors
     3.874682386  5.515684304  6.445688247     0.258085670  0.190227541  0.162780920

VASP's OUTCAR for PdCl2, relaxed in r2SCAN+D4
  FREE ENERGIE OF THE ION-ELECTRON SYSTEM (eV)
  ---------------------------------------------------
  free  energy   TOTEN  =       -71.74950091 eV
  energy  without entropy=      -71.74950091  energy(sigma->0) =      -71.74950091
  Edisp (eV):   -0.64772
  in kB      -2.91758    -2.63272    -2.63627     0.00000     0.00000    -0.07929
  external pressure =       -2.73 kB  Pullay stress =        0.00 kB
 VOLUME and BASIS-vectors are now :
 -----------------------------------------------------------------------------
  energy-cutoff  :      600.00
  volume of cell :      132.84
      direct lattice vectors                 reciprocal lattice vectors
     0.000000000 -3.896074621  0.000000000     0.000000000 -0.256668595  0.000000000
    -5.548117101  0.000000000 -0.018417551    -0.180049653  0.000000000 -0.057740492
     1.968657114  0.000000000 -6.138777509     0.000540185  0.000000000 -0.162725650
  length of vectors
     3.896074621  5.548147670  6.446720107     0.256668595  0.189081575  0.162726547

VASP's OUTCAR for PdCl2, relaxed in r2SCAN+rVV10
  FREE ENERGIE OF THE ION-ELECTRON SYSTEM (eV)
  ---------------------------------------------------
  free  energy   TOTEN  =       -69.29594656 eV
  energy  without entropy=      -69.29594656  energy(sigma->0) =      -69.29594656
  in kB      -2.81891    -2.72251    -2.60116     0.00000     0.00000     0.24258
  external pressure =       -2.71 kB  Pullay stress =        0.00 kB
 VOLUME and BASIS-vectors are now :
 -----------------------------------------------------------------------------
  energy-cutoff  :      600.00
  volume of cell :      129.93
      direct lattice vectors                 reciprocal lattice vectors
     0.000000000 -3.836233976  0.000000000     0.000000000 -0.260672317  0.000000000
    -5.513763644 -0.000000000  0.007015857    -0.181438298 -0.000000000 -0.058138665
     1.969042235  0.000000000 -6.144958314    -0.000207153 -0.000000000 -0.162801412
  length of vectors
     3.836233976  5.513768107  6.452723456     0.260672317  0.190525485  0.162801544

VASP's OUTCAR for Tl4Pd3Cl10, relaxed in r2SCAN+D3(BJ)
  FREE ENERGIE OF THE ION-ELECTRON SYSTEM (eV)
  ---------------------------------------------------
  free  energy   TOTEN  =     -1421.33578623 eV
  energy  without entropy=    -1421.33578623  energy(sigma->0) =    -1421.33578623
 Edisp (eV)   -8.52165
  in kB      -1.70422    -1.70422    -1.52504     0.00000     0.00000     0.00000
  external pressure =       -1.64 kB  Pullay stress =        0.00 kB
 VOLUME and BASIS-vectors are now :
 -----------------------------------------------------------------------------
  energy-cutoff  :      600.00
  volume of cell :     1805.05
      direct lattice vectors                 reciprocal lattice vectors
    -8.008162202  8.008162202  7.036610209     0.000000000  0.062436298  0.071056942
     8.008162202 -8.008162202  7.036610209     0.062436298  0.000000000  0.071056942
     8.008162202  8.008162202 -7.036610209     0.062436298  0.062436298  0.000000000
  length of vectors
    13.333236927 13.333236927 13.333236927     0.094590593  0.094590593  0.088298259

VASP's OUTCAR for Tl4Pd3Cl10, relaxed in r2SCAN+D4
  FREE ENERGIE OF THE ION-ELECTRON SYSTEM (eV)
  ---------------------------------------------------
  free  energy   TOTEN  =     -1420.63727828 eV
  energy  without entropy=    -1420.63727828  energy(sigma->0) =    -1420.63727828
  Edisp (eV):   -7.85783
  in kB      -3.18158    -3.18158    -3.02481     0.00000     0.00000     0.00000
  external pressure =       -3.13 kB  Pullay stress =        0.00 kB
 VOLUME and BASIS-vectors are now :
 -----------------------------------------------------------------------------
  energy-cutoff  :      600.00
  volume of cell :     1809.03
      direct lattice vectors                 reciprocal lattice vectors
    -8.005959880  8.005959880  7.056009059     0.000000000  0.062453473  0.070861587
     8.005959880 -8.005959880  7.056009059     0.062453473  0.000000000  0.070861587
     8.005959880  8.005959880 -7.056009059     0.062453473  0.062453473  0.000000000
  length of vectors
    13.340841466 13.340841466 13.340841466     0.094455285  0.094455285  0.088322549

VASP's OUTCAR for Tl4Pd3Cl10, relaxed in r2SCAN+rVV10
  FREE ENERGIE OF THE ION-ELECTRON SYSTEM (eV)
  ---------------------------------------------------
  free  energy   TOTEN  =     -1390.00266031 eV
  energy  without entropy=    -1390.00266031  energy(sigma->0) =    -1390.00266031
  in kB      -1.73091    -1.73091    -1.84811     0.00000     0.00000     0.00000
  external pressure =       -1.77 kB  Pullay stress =        0.00 kB
 VOLUME and BASIS-vectors are now :
 -----------------------------------------------------------------------------
  energy-cutoff  :      600.00
  volume of cell :     1737.53
      direct lattice vectors                 reciprocal lattice vectors
    -7.894240705  7.894240705  6.970287160     0.000000000  0.063337314  0.071733056
     7.894240705 -7.894240705  6.970287160     0.063337314  0.000000000  0.071733056
     7.894240705  7.894240705 -6.970287160     0.063337314  0.063337314  0.000000000
  length of vectors
    13.161419973 13.161419973 13.161419973     0.095693504  0.095693504  0.089572488

VASP's OUTCAR for Pd6Cl12 gas, relaxed in r2SCAN+D3(BJ)
  FREE ENERGIE OF THE ION-ELECTRON SYSTEM (eV)
  ---------------------------------------------------
  free  energy   TOTEN  =      -213.51111484 eV
  energy  without entropy=     -213.51111484  energy(sigma->0) =     -213.51111484
 Edisp (eV)   -0.81019
  in kB      -0.23865    -0.24086    -0.24181     0.00000     0.00000    -0.00039
  external pressure =       -0.24 kB  Pullay stress =        0.00 kB
 VOLUME and BASIS-vectors are now :
 -----------------------------------------------------------------------------
  energy-cutoff  :      600.00
  volume of cell :     5018.74
      direct lattice vectors                 reciprocal lattice vectors
   -16.923420000  0.000000000 -0.000000000    -0.059089711  0.000000000  0.000000000
    -0.000000000  0.000000000-16.937200000     0.000000000  0.000000000 -0.059041636
     0.000000000-17.509130000  0.000000000     0.000000000 -0.057113060  0.000000000
  length of vectors
    16.923420000 16.937200000 17.509130000     0.059089711  0.059041636  0.057113060

VASP's OUTCAR for Pd6Cl12 gas, relaxed in r2SCAN+D4
  FREE ENERGIE OF THE ION-ELECTRON SYSTEM (eV)
  ---------------------------------------------------
  free  energy   TOTEN  =      -213.38410126 eV
  energy  without entropy=     -213.38410126  energy(sigma->0) =     -213.38410126
  Edisp (eV):   -0.68311
  in kB      -0.23968    -0.24213    -0.24306     0.00000     0.00000    -0.00026
  external pressure =       -0.24 kB  Pullay stress =        0.00 kB
 VOLUME and BASIS-vectors are now :
 -----------------------------------------------------------------------------
  energy-cutoff  :      600.00
  volume of cell :     5018.74
      direct lattice vectors                 reciprocal lattice vectors
   -16.923420000  0.000000000 -0.000000000    -0.059089711  0.000000000  0.000000000
    -0.000000000  0.000000000-16.937200000     0.000000000  0.000000000 -0.059041636
     0.000000000-17.509130000  0.000000000     0.000000000 -0.057113060  0.000000000
  length of vectors
    16.923420000 16.937200000 17.509130000     0.059089711  0.059041636  0.057113060

VASP's OUTCAR for Pd6Cl12 gas, relaxed in r2SCAN+rVV10
  FREE ENERGIE OF THE ION-ELECTRON SYSTEM (eV)
  ---------------------------------------------------
  free  energy   TOTEN  =      -205.79598500 eV
  energy  without entropy=     -205.79598500  energy(sigma->0) =     -205.79598500
  in kB      -0.23774    -0.23979    -0.24050     0.00000     0.00000    -0.00063
  external pressure =       -0.24 kB  Pullay stress =        0.00 kB
 VOLUME and BASIS-vectors are now :
 -----------------------------------------------------------------------------
  energy-cutoff  :      600.00
  volume of cell :     5018.74
      direct lattice vectors                 reciprocal lattice vectors
   -16.923420000  0.000000000 -0.000000000    -0.059089711  0.000000000  0.000000000
    -0.000000000  0.000000000-16.937200000     0.000000000  0.000000000 -0.059041636
     0.000000000-17.509130000  0.000000000     0.000000000 -0.057113060  0.000000000
  length of vectors
    16.923420000 16.937200000 17.509130000     0.059089711  0.059041636  0.057113060
